# The study of a defect in HSE06 for S43: K2CrPdO5

Its self-consistent runs, the preliminary ones and those for corrections included. Energies and band edges depend on the cutoff and k-points, and different programs and functionals share no zero. A gap that is reported also takes in k-points off these meshes
| Program | Functional | Cutoff (eV) | Cell | Å³/atom | k-points | Energy (eV) | Band edges on its mesh (eV) | Pressure (GPa) | Largest force (eV/Å) |
| --- | --- | --- | --- | --- | --- | --- | --- | --- | --- |
| Our DFT code | r2scan+rvv10 | 500 | K8Pd4Cr4O20 | 15.037 | 10 | −65172.99676 | 6.8043 7.8404 | −0.041 | 0.0748 |
| Our DFT code | r2scan+rvv10 | 500 | K8Pd4Cr4O20 | 15.039 | 10 | −65172.99744 | 6.8061 7.8437 | 0.006 | 0.0084 |
| Our DFT code | r2scan+rvv10 | 500 | K8Pd4Cr4O20 | 15.039 | 30 | −65172.99743 | 6.8170 7.8425 | 0.006 | 0.0084 |
| Our DFT code | r2scan (the frozen core as stored) | 500 | K8Pd4Cr4O20 | 15.039 | 10 | −65194.67895 | 6.8259 7.8603 | 1.073 | 0.0471 |
| Our DFT code | r2scan (the frozen core as stored) | 500 | K8Pd4Cr4O20 | 15.039 | 30 | −65194.67894 | 6.8369 7.8588 | 1.073 | 0.0471 |
| Our DFT code | r2scan (the frozen core as stored) | 500 | K8Pd4Cr4O20 | 15.039 | 30 | −65194.67894 | 6.8369 7.8588 |  |  |
| Our DFT code | hse06 (the frozen core as stored) | 500 | K8Pd4Cr4O20 | 15.039 | 6 | −65062.64565 | 6.1453 8.1506 |  |  |
| Our DFT code | r2scan (the frozen core as stored) | 500 | K8Pd4Cr4O20 | 15.039 | 18 | −65194.67900 | 6.8328 7.8613 | 1.073 | 0.0471 |
| VASP | r2scan | 420 | K8Pd4Cr4O20 | 15.039 | 18 | −381.22768 |  | 0.083 | 0.1006 |
| VASP | r2scan+rvv10 | 420 | K8Pd4Cr4O20 | 15.039 | 18 | −372.66346 |  | −0.956 | 0.1353 |
| Our DFT code | r2scan | 500 | K8Pd4Cr4O20 | 15.039 | 10 | −65194.66507 | 6.8293 7.8644 | 1.103 | 0.0436 |
| Our DFT code | r2scan | 500 | K8Pd4Cr4O20 | 15.039 | 30 | −65194.66506 | 6.8403 7.8629 | 1.103 | 0.0435 |
| Our DFT code | r2scan | 500 | K8Pd4Cr4O20 | 15.039 | 10 | −65194.66507 | 6.8293 7.8644 |  |  |
| Our DFT code | r2scan | 500 | K8Pd4Cr4O20 | 15.039 | 18 | −65194.66507 | 6.8403 7.8644 |  |  |

Its other runs
| Program | Run | Functional | Cutoff or basis | Atoms | k-mesh | Charge | Energy (eV) | Levels round the gap (eV) |
| --- | --- | --- | --- | --- | --- | --- | --- | --- |
| VASP | supercell | pbesol | 300 eV | 72 | one point |  | −463.32291 | 1.558 1.577 2.429 2.440 |
| VASP | supercell | pbesol | 300 eV | 71 | one point | -1 | −457.71841 | 1.557 1.631 2.306 2.320 |
| VASP | supercell | pbesol | 300 eV | 71 | one point | -1 | −457.65155 | 1.561 1.601 2.304 2.314 |
| VASP | supercell | pbesol | 300 eV | 71 | one point | -1 | −457.71588 | 1.544 1.628 2.307 2.324 |
| VASP | supercell | pbesol | 300 eV | 71 | one point | -1 | −457.08237 | 1.596 1.639 2.321 2.335 |
| VASP | supercell | pbesol | 300 eV | 71 | one point | -1 | −457.56026 | 1.595 1.660 2.318 2.324 |
| VASP | supercell | pbesol | 300 eV | 71 | one point | +1 | −460.54593 | 1.266 1.273 1.289 2.278 |
| VASP | supercell | pbesol | 300 eV | 71 | one point | +1 | −460.54281 | 1.269 1.276 1.292 2.276 |
| VASP | supercell | pbesol | 300 eV | 71 | one point | +1 | −458.75970 | 1.603 1.645 2.025 2.118 |
| VASP | supercell | pbesol | 300 eV | 71 | one point | -1 | −454.31937 | 1.670 2.334 2.378 2.405 |
| VASP | supercell | pbesol | 300 eV | 71 | one point |  | −459.23720 | 1.357 1.382 2.325 2.343; 1.434 1.447 1.467 2.334 |
| VASP | supercell | pbesol | 300 eV | 71 | one point |  | −456.67538 | 1.542 2.141 2.261 2.383; 1.541 1.548 2.343 2.400 |
| VASP | supercell | pbesol | 300 eV | 71 | one point |  | −459.23819 | 1.355 1.382 2.321 2.339; 1.430 1.445 1.466 2.330 |
| VASP | supercell | r2scan+rvv10 | 420 eV | 72 | one point |  | −745.31442 | 1.163 1.183 2.221 2.228 |
| VASP | supercell | r2scan+rvv10 | 420 eV | 71 | one point | -1 | −734.87525 | 1.185 1.251 2.075 2.093 |
| VASP | supercell | r2scan+rvv10 | 420 eV | 71 | one point | +1 | −735.14347 | 1.235 1.276 1.800 1.889 |
| VASP | supercell | r2scan+rvv10 | 420 eV | 71 | one point |  | −736.03289 | 0.976 1.008 2.087 2.138; 1.048 1.088 1.108 2.101 |
| VASP | supercell distorted for a carrier | pbesol | 300 eV | 71 | one point | -1 | −457.60090 | 1.696 1.866 2.241 2.259 |
| VASP | supercell distorted for a carrier | pbesol | 300 eV | 71 | one point | -1 | −457.56906 | 1.711 1.898 2.226 2.250 |
| VASP | supercell distorted for a carrier | pbesol | 300 eV | 71 | one point | -1 | −457.57756 | 1.700 1.890 2.235 2.255 |
| VASP | supercell distorted for a carrier | r2scan+rvv10 | 420 eV | 71 | one point | -1 | −734.72725 | 1.358 1.538 2.003 2.020 |
| VASP | supercell | pbesol | 300 eV | 71 | one point | -1 | −457.71938 | 1.543 1.632 2.306 2.321 |
| VASP | supercell | pbesol | 300 eV | 72 | one point |  | −463.31642 | 1.559 1.580 2.428 2.442 |
| VASP | supercell | hse06 | 420 eV | 71 | one point |  | −550.08465 | 0.612 0.636 2.289 2.363; 0.613 0.637 1.127 2.309 |
| VASP | supercell | hse06 | 420 eV | 71 | one point | -1 | −549.15143 | 0.562 0.594 2.389 2.410 |
| VASP | supercell | hse06 | 420 eV | 72 | one point |  | −554.39296 | 0.512 0.513 2.526 2.552 |
| VASP | supercell | hse06 | 420 eV | 71 | one point |  | −550.14816 | 0.511 0.533 2.357 2.420; 0.512 0.533 1.218 2.375 |
